# A search for the first reaction for S1: Na5SbO

Its self-consistent runs, the preliminary ones and those for corrections included. Energies and band edges depend on the cutoff and k-points, and different programs and functionals share no zero
| Program | Functional | Cutoff (eV) | Cell | Å³/atom | k-points | Energy (eV) | Pressure (GPa) | Largest force (eV/Å) |
| --- | --- | --- | --- | --- | --- | --- | --- | --- |
| VASP | r2scan+rvv10 (spin) | 500 | Na2O1 | 13.767 | 10 | −16.54426 |  | 0.0000 |
| VASP | r2scan+rvv10 | 600 | Na2O1 | 13.576 | 8 | −16.54384 | −0.017 | 0.0000 |
| VASP | r2scan+rvv10 | 600 | Na2O1 | 13.576 | 29 | −16.54560 | 0.182 | 0.0000 |
| VASP | r2scan+rvv10 (spin) | 500 | Na6Sb2 | 29.037 | 8 | −74.83797 |  | 0.0082 |
| VASP | r2scan+rvv10 | 600 | Na6Sb2 | 28.621 | 8 | −74.84771 | −0.001 | 0.0019 |
| VASP | r2scan+rvv10 | 600 | Na6Sb2 | 28.621 | 21 | −74.87872 | 0.055 | 0.0013 |
| VASP | r2scan+rvv10 | 600 | C1O2 | 650.000 | 1 | −25.19194 | −0.000 | 0.0065 |
| VASP | r2scan+rvv10 | 600 | C1O2 | 650.000 | 1 | −25.19194 | −0.000 | 0.0066 |
| VASP | r2scan+rvv10 (spin) | 500 | C4O8 | 17.268 | 4 | −101.83379 |  | 0.3835 |
| VASP | r2scan+rvv10 | 600 | C4O8 | 13.412 | 4 | −102.13509 | −0.075 | 0.0238 |
| VASP | r2scan+rvv10 | 600 | C4O8 | 13.446 | 4 | −102.13466 | −0.008 | 0.0006 |
| VASP | r2scan+rvv10 | 600 | C4O8 | 13.446 | 15 | −102.13500 | −0.185 | 0.0004 |
| VASP | r2scan+rvv10 (spin) | 500 | C4O8 | 14.733 | 6 | −102.00402 |  | 0.3249 |
| VASP | r2scan+rvv10 | 600 | C4O8 | 13.441 | 4 | −102.13432 | −0.038 | 0.0099 |
| VASP | r2scan+rvv10 | 600 | C4O8 | 13.441 | 15 | −102.13514 | −0.208 | 0.0097 |
| VASP | r2scan+rvv10 (spin) | 500 | C2O4 | 14.759 | 18 | −50.96311 |  | 0.3321 |
| VASP | r2scan+rvv10 | 600 | C2O4 | 13.429 | 15 | −51.01568 | −0.078 | 0.0307 |
| VASP | r2scan+rvv10 | 600 | C2O4 | 13.429 | 60 | −51.01582 | −0.233 | 0.0301 |
| VASP | r2scan+rvv10 (spin) | 500 | Na4C2O6 | 11.237 | 13 | −90.43415 |  | 0.2611 |
| VASP | r2scan+rvv10 | 600 | Na4C2O6 | 10.916 | 9 | −90.47378 | −0.020 | 0.0208 |
| VASP | r2scan+rvv10 | 600 | Na4C2O6 | 10.916 | 55 | −90.47395 | −0.063 | 0.0201 |
